# More states and competing phases in DFT: CsPoF3

DFT here is VASP in r²SCAN+rVV10.

S479, as DFT relaxed it:
P21/c; a 7.581, b 4.390, c 14.860, α 90.0, β 114.8, γ 90.0
Cs 4e 0.628 0.150 0.902
Po 4e 0.029 0.859 0.334
F 4e 0.716 0.866 0.288
F 4e 0.661 0.345 0.123
F 4e 0.909 0.711 0.050
Cs has 9 F at 2.94–3.40 Å; Po has 3 F at 2.16–2.22 Å.

The relaxation of S479 on the coarser k-mesh, printed by the script:
step   energy/eV  volume/Å³  force/(eV/Å)  pressure/GPa  cycles
   1  -420.64541    472.604        0.8851        -0.263       9
   2  -420.62288    463.213        1.2352         0.104      11
   3  -420.67958    453.626        0.4914         0.233      11
   4  -420.65497    453.587        0.7701         0.061      11
   5  -420.65663    454.078        0.6224         0.065      12
   6  -420.76478    455.803        0.3579         0.053      12
   7  -420.77646    455.603        0.4107         0.076      11
   8  -420.74286    455.966         0.628        -0.036      12
   9  -420.78952    457.264        0.3108        -0.245      11
  10  -420.78975    450.248        0.3766        -0.017      11
  11  -420.78308    449.997        0.3816         0.061      12
  12  -420.79682    452.776        0.3019         0.072      12
  13  -420.80674     451.66        0.2315         -0.15      11
  14  -420.79687    449.632        0.3864         -0.07      11
  15  -420.81452     448.73        0.2461         0.115      10
  16  -420.80376    449.665        0.4091         0.018      12
  17  -420.82183    450.612         0.096        -0.151      12
  18   -420.8219     448.79        0.1155         0.085      11
  19  -420.82367    449.163        0.0414         -0.02      12
  20  -420.82339    448.755        0.0508         0.018      11
  21  -420.82417     448.85        0.0217         -0.01      10
  22  -420.82434    448.529         0.025        -0.028      10
  23  -420.82457    448.397         0.015         0.068      11
  24  -420.82295    450.033        0.0785        -0.034      10
  25  -420.82444    449.109        0.0134         -0.04      11

VASP's OSZICAR for S479, on the final 5×3×2 k-mesh:
       N       E                     dE             d eps       ncg     rms          rms(c)
DAV:   1    -0.420954829307E+03   -0.42095E+03   -0.47290E+00  5520   0.157E+01    0.343E+00
DAV:   2    -0.420840772075E+03    0.11406E+00   -0.63934E-01  7088   0.787E+00    0.218E+00
DAV:   3    -0.420839734027E+03    0.10380E-02   -0.70841E-02  6644   0.149E+00    0.154E+00
DAV:   4    -0.420841334463E+03   -0.16004E-02   -0.31149E-02  7080   0.159E+00    0.481E-01
DAV:   5    -0.420838346782E+03    0.29877E-02   -0.12276E-02  7064   0.106E+00    0.112E-01
DAV:   6    -0.420838468479E+03   -0.12170E-03   -0.14700E-03  6400   0.238E-01    0.375E-02
DAV:   7    -0.420838489193E+03   -0.20714E-04   -0.60516E-05  4976   0.538E-02    0.225E-02
DAV:   8    -0.420838498742E+03   -0.95486E-05   -0.99610E-06  2936   0.412E-02    0.663E-03
DAV:   9    -0.420838499213E+03   -0.47143E-06   -0.79270E-06  2824   0.285E-02
   1 F= -.42083850E+03 E0= -.42083850E+03  d E =-.741152-119

PoF4, as DFT relaxed it:
P212121; a 5.771, b 6.207, c 8.398, α 90.0, β 90.0, γ 90.0
Po 4a 0.755 0.396 0.660
F 4a 0.467 0.587 0.705
F 4a 0.969 0.655 0.708
F 4a 0.731 0.575 0.451
F 4a 0.558 0.192 0.492
Po has 7 F at 2.07–2.45 Å.

The relaxation of PoF4 on the coarser k-mesh, printed by the script:
step   energy/eV  volume/Å³  force/(eV/Å)  pressure/GPa  cycles
   1  -326.93796    321.423        0.2755        -0.249       8
   2   -326.9623     315.03        0.4029         0.216       9
   3  -327.01103    307.998        0.3438         0.085      10
   4  -326.99132    301.138        0.4881         -0.44      12
   5  -327.07387    301.142        0.0634        -0.071      11
   6  -327.04782    296.478        0.4395        -0.782      12
   7   -327.0895    297.429        0.1091        -0.131      11
   8  -327.08697    297.297        0.1931        -0.157      10
   9  -327.09484    298.122        0.1184        -0.052      10
  10  -327.09489    297.549        0.1392        -0.136      11
  11  -327.10233    296.724        0.0325        -0.101      11
  12  -327.10917    295.641          0.08        -0.056      11
  13  -327.11602    294.013        0.1874          0.01      11
  14  -327.12301    293.043        0.2746         0.203      10
  15  -327.13725    295.463        0.1795        -0.197      11
  16  -327.15019    294.184        0.1341         0.264      10
  17  -327.15853    294.187        0.1592        -0.068      11
  18  -327.16964    293.823        0.1551         0.107      12
  19  -327.18042    294.584        0.1598         0.111      12
  20   -327.1914    295.355        0.1152         0.095      12
  21  -327.19736    298.128        0.0411        -0.131      13
  22  -327.18728     299.96        0.1122        -0.168      12
  23  -327.19281    299.707        0.0801        -0.204      12
  24  -327.19456    299.955        0.0387          0.02      11
  25  -327.19752    300.211        0.0361        -0.165      10
  26  -327.19822    300.221        0.0213        -0.005      11
  27  -327.19833    301.062        0.0236        -0.137      13
  28   -327.1985    300.833        0.0123        -0.061      12

VASP's OSZICAR for PoF4, on the final 4×4×3 k-mesh:
       N       E                     dE             d eps       ncg     rms          rms(c)
DAV:   1    -0.327271288327E+03   -0.32727E+03   -0.34109E+00  6520   0.242E+01    0.159E+00
DAV:   2    -0.327213512780E+03    0.57776E-01   -0.38040E-01  7896   0.826E+00    0.116E+00
DAV:   3    -0.327202633091E+03    0.10880E-01   -0.52762E-02  7840   0.300E+00    0.591E-01
DAV:   4    -0.327201817220E+03    0.81587E-03   -0.99628E-03  6800   0.107E+00    0.172E-01
DAV:   5    -0.327201539975E+03    0.27725E-03   -0.24174E-03  7768   0.644E-01    0.645E-02
DAV:   6    -0.327201623454E+03   -0.83479E-04   -0.64021E-04  7720   0.270E-01    0.716E-02
DAV:   7    -0.327201616923E+03    0.65304E-05   -0.47960E-05  4624   0.947E-02    0.455E-02
DAV:   8    -0.327201625302E+03   -0.83788E-05   -0.63170E-05  5768   0.994E-02    0.806E-03
DAV:   9    -0.327201624223E+03    0.10789E-05   -0.90783E-06  2856   0.419E-02
   1 F= -.32720162E+03 E0= -.32720162E+03  d E =-.932223E-13

CsF, as DFT relaxed it:
Fm-3m; a 5.953, b 5.953, c 5.953, α 90.0, β 90.0, γ 90.0
Cs 4a 0.000 0.000 0.000
F 4b 0.500 0.000 0.000
Cs has 6 F at 2.98 Å.

The relaxation of CsF on the coarser k-mesh, printed by the script:
step  energy/eV  volume/Å³  force/(eV/Å)  pressure/GPa  cycles
   1  -34.88229     54.377             0        -0.788       6
   2  -34.88585     53.297             0        -0.275      11
   3  -34.88626     52.745             0        -0.008      11

VASP's OSZICAR for CsF, on the final 7×7×7 k-mesh:
       N       E                     dE             d eps       ncg     rms          rms(c)
DAV:   1    -0.348864095450E+02   -0.34886E+02   -0.30916E-01  1280   0.249E+00    0.142E+00
DAV:   2    -0.348860168613E+02    0.39268E-03   -0.12982E-02  1984   0.770E-01    0.905E-01
DAV:   3    -0.348862299255E+02   -0.21306E-03   -0.34502E-04  1408   0.858E-02    0.416E-01
DAV:   4    -0.348862975304E+02   -0.67605E-04   -0.57518E-05  1408   0.397E-02    0.707E-02
DAV:   5    -0.348862974958E+02    0.34540E-07   -0.71166E-06  1728   0.163E-02    0.269E-02
DAV:   6    -0.348862974846E+02    0.11205E-07   -0.21253E-06  1504   0.969E-03
   1 F= -.34886297E+02 E0= -.34886297E+02  d E =-.190893E-43
